# The study of a defect in HSE06 for F1-1: K7Na7Tl7Ag7Hg8O18

Its self-consistent runs, the preliminary ones and those for corrections included. Energies and band edges depend on the program, functional, cutoff and k-points. A gap that is reported also takes in k-points off these meshes. Identical rows are listed once. VASP's pressures are less well converged than its energies
| Program | Functional | Cutoff (eV) | Cell | Å³/atom | k-points | Energy (eV) | Band edges on its mesh (eV) | Pressure (GPa) | Largest force (eV/Å) |
| --- | --- | --- | --- | --- | --- | --- | --- | --- | --- |
| Our DFT code | r2scan+rvv10 | 500 | K7Na7Tl7Ag7Hg8O18 | 18.975 | 7 | −275434.98638 | 8.4085 9.3664 | −0.042 | 0.0379 |
| Our DFT code | r2scan+rvv10 | 500 | K7Na7Tl7Ag7Hg8O18 | 18.965 | 13 | −275434.98831 | 8.4257 9.3311 | 0.002 | 0.0094 |
| Our DFT code | r2scan+rvv10 | 500 | K7Na7Tl7Ag7Hg8O18 | 18.965 | 36 | −275434.98845 | 8.4303 9.3059 | 0.002 | 0.0095 |
| Our DFT code | r2scan+rvv10 | 500 | K7Na7Tl7Ag7Hg8O18 | 18.965 | 23 | −275434.98848 | 8.4295 9.3370 | 0.002 | 0.0095 |
| Our DFT code | r2scan (the frozen core as stored) | 500 | K7Na7Tl7Ag7Hg8O18 | 18.965 | 7 | −275508.85408 | 8.4551 9.4146 | 1.148 | 0.0273 |
| Our DFT code | r2scan (the frozen core as stored) | 500 | K7Na7Tl7Ag7Hg8O18 | 18.965 | 23 | −275508.85400 | 8.4661 9.3890 | 1.149 | 0.0274 |
| Our DFT code | r2scan (the frozen core as stored) | 500 | K7Na7Tl7Ag7Hg8O18 | 18.965 | 23 | −275508.85400 | 8.4661 9.3890 |  |  |
| Our DFT code | hse06 (the frozen core as stored) | 500 | K7Na7Tl7Ag7Hg8O18 | 18.965 | 6 | −275200.06144 | 8.2410 9.4444 |  |  |
| Our DFT code | hse06 (U for its start only, the frozen core as stored) | 500 | K7Na7Tl7Ag7Hg8O18 | 18.965 | 6 | −275200.06144 | 8.2410 9.4444 |  |  |
| Our DFT code | r2scan (the frozen core as stored) | 500 | K7Na7Tl7Ag7Hg8O18 | 18.965 | 14 | −275508.85387 | 8.4642 9.3585 | 1.149 | 0.0274 |
| VASP | r2scan | 420 | K7Na7Tl7Ag7Hg8O18 | 18.965 | 14 | −1134.14971 |  | 0.868 | 0.3585 |
| VASP | r2scan+rvv10 | 420 | K7Na7Tl7Ag7Hg8O18 | 18.965 | 14 | −1119.66069 |  | −0.135 | 0.3912 |
| Our DFT code | r2scan | 500 | K7Na7Tl7Ag7Hg8O18 | 18.965 | 7 | −275508.90404 | 8.4557 9.4147 | 1.151 | 0.0273 |
| Our DFT code | r2scan | 500 | K7Na7Tl7Ag7Hg8O18 | 18.965 | 23 | −275508.90396 | 8.4667 9.3892 | 1.152 | 0.0273 |
| Our DFT code | r2scan | 500 | K7Na7Tl7Ag7Hg8O18 | 18.965 | 14 | −275508.90383 | 8.4647 9.3586 |  |  |

Its other runs
| Program | Run | Functional | Cutoff or basis | Atoms | k-mesh | Charge | Energy (eV) | Levels round the gap (eV) |
| --- | --- | --- | --- | --- | --- | --- | --- | --- |
| VASP | supercell | pbesol | 300 eV | 108 | one point |  | −391.30640 | 1.857 1.944 2.720 2.928 |
| VASP | supercell | pbesol | 300 eV | 107 | one point |  | −384.24535 | 1.820 1.913 2.677 2.898 |
| VASP | supercell | pbesol | 300 eV | 107 | one point |  | −384.19039 | 1.859 2.078 2.647 2.740 |
| VASP | supercell | pbesol | 300 eV | 107 | one point |  | −384.07784 | 1.827 1.907 2.684 2.868 |
| VASP | supercell | pbesol | 300 eV | 107 | one point | +2 | −388.14944 | 1.673 1.822 1.980 2.693 |
| VASP | supercell | pbesol | 300 eV | 107 | one point | -2 | −379.04574 | 1.898 2.520 2.824 2.864 |
| VASP | supercell | pbesol | 300 eV | 107 | one point | -1 | −381.62113 | 1.902 2.584 2.863 2.884; 1.819 1.913 2.639 2.889 |
| VASP | supercell | pbesol | 300 eV | 107 | one point | -1 | −381.62052 | 1.902 2.581 2.861 2.883; 1.821 1.914 2.636 2.889 |
| VASP | supercell | pbesol | 300 eV | 107 | one point | +1 | −386.20459 | 1.819 1.930 2.686 2.913; 1.684 1.847 1.979 2.697 |
| VASP | supercell | pbesol | 300 eV | 107 | one point | +1 | −386.20346 | 1.815 1.926 2.686 2.913; 1.682 1.843 1.976 2.698 |
| VASP | supercell | r2scan+rvv10 | 420 eV | 108 | one point |  | −2239.48173 | 2.020 2.108 3.072 3.272 |
| VASP | supercell | r2scan+rvv10 | 420 eV | 107 | one point |  | −2231.71168 | 1.991 2.081 3.032 3.242 |
| VASP | supercell | pbesol | 300 eV | 108 | one point |  | −391.30244 | 1.856 1.945 2.715 2.921 |
| VASP | supercell | hse06 | 420 eV | 107 | one point |  | −429.35034 | 1.785 1.884 3.176 3.381 |
| VASP | supercell | hse06 | 420 eV | 108 | one point |  | −438.15434 | 1.814 1.910 3.218 3.409 |
